# A shear to the peak of the stress for F1-1: CoRe6Au

Its self-consistent runs, the preliminary ones and those for corrections included. Energies and band edges depend on the cutoff and k-points, and different programs and functionals share no zero
| Program | Functional | Cutoff (eV) | Cell | Å³/atom | k-points | Energy (eV) | Pressure (GPa) | Largest force (eV/Å) |
| --- | --- | --- | --- | --- | --- | --- | --- | --- |
| Our DFT code | r2scan+rvv10 | 500 | Re12Co2Au2 | 14.167 | 42 | −167117.54725 | 0.014 | 0.0066 |
| Our DFT code | r2scan+rvv10 | 500 | Re12Co2Au2 | 14.167 | 80 | −167117.54060 | 0.052 | 0.0415 |
| Our DFT code | r2scan+rvv10 | 500 | Re12Co2Au2 | 14.167 | 95 | −167117.51806 | 0.117 | 0.0016 |
| Our DFT code | r2scan+rvv10 | 500 | Re12Co2Au2 | 14.308 | 95 | −167117.47780 | −3.133 | 0.0022 |
| Our DFT code | r2scan+rvv10 | 500 | Re12Co2Au2 | 14.308 | 95 | −167117.47012 | −3.499 | 0.0005 |
| Our DFT code | r2scan+rvv10 | 500 | Re12Co2Au2 | 14.308 | 95 | −167117.48270 | −3.019 | 0.0003 |
| Our DFT code | r2scan+rvv10 | 500 | Re12Co2Au2 | 14.171 | 95 | −167117.51810 | −0.003 | 0.0004 |
| Our DFT code | r2scan+rvv10 | 500 | Re12Co2Au2 | 14.187 | 95 | −167117.23317 | 0.196 | 0.0020 |
| Our DFT code | r2scan+rvv10 | 500 | Re12Co2Au2 | 14.198 | 95 | −167117.23540 | −0.015 | 0.0017 |
| Our DFT code | r2scan+rvv10 | 500 | Re12Co2Au2 | 14.234 | 95 | −167116.45795 | 0.665 | 0.0084 |
| Our DFT code | r2scan+rvv10 | 500 | Re12Co2Au2 | 14.266 | 95 | −167116.46762 | −0.021 | 0.0045 |
| Our DFT code | r2scan+rvv10 | 500 | Re12Co2Au2 | 14.332 | 95 | −167115.98121 | −0.395 | 0.0114 |
| Our DFT code | r2scan+rvv10 | 500 | Re12Co2Au2 | 14.325 | 95 | −167116.01130 | −0.090 | 0.0060 |
| Our DFT code | r2scan+rvv10 | 500 | Re12Co2Au2 | 14.322 | 95 | −167116.01189 | 0.005 | 0.0084 |
| Our DFT code | r2scan+rvv10 | 500 | Re12Co2Au2 | 14.232 | 95 | −167116.89044 | −0.098 | 0.0073 |
| Our DFT code | r2scan+rvv10 | 500 | Re12Co2Au2 | 14.227 | 95 | −167116.89040 | 0.010 | 0.0016 |
| Our DFT code | r2scan+rvv10 | 500 | Re12Co2Au2 | 14.299 | 95 | −167116.11359 | 0.001 | 0.0033 |
| Our DFT code | r2scan+rvv10 | 500 | Re12Co2Au2 | 14.308 | 95 | −167116.13784 | −0.060 | 0.0011 |
| Our DFT code | r2scan+rvv10 | 500 | Re12Co2Au2 | 14.306 | 95 | −167116.13838 | 0.001 | 0.0099 |
| Our DFT code | r2scan+rvv10 | 500 | Re12Co2Au2 | 14.247 | 95 | −167116.68469 | −0.023 | 0.0031 |
| Our DFT code | r2scan+rvv10 | 500 | Re12Co2Au2 | 14.285 | 95 | −167116.25615 | −0.026 | 0.0083 |
| Our DFT code | r2scan+rvv10 | 500 | Re12Co2Au2 | 14.287 | 95 | −167116.25886 | −0.004 | 0.0074 |
